# Ordering by a cluster expansion and Monte Carlo: K3AgSe2O6

DFT here is VASP in r²SCAN+rVV10.

## The cells

The lattice of K3AgSe2O6 (F3), in its primitive cell (Å, degrees and fractional coordinates), with the shared sites' fillings K 0.75, Ag 0.25
C2/c; a 5.140, b 5.140, c 16.398, α 98.7, β 98.7, γ 88.8
K/Ag 0.128 0.872 0.750
K/Ag 0.872 0.128 0.250
Se 0.739 0.918 0.899
Se 0.918 0.739 0.399
Se 0.082 0.261 0.601
Se 0.261 0.082 0.101
K/Ag 0.377 0.623 0.250
K/Ag 0.623 0.377 0.750
K/Ag 0.213 0.459 0.927
K/Ag 0.459 0.213 0.427
K/Ag 0.541 0.787 0.573
K/Ag 0.787 0.541 0.073
O 0.907 0.634 0.295
O 0.053 0.936 0.596
O 0.936 0.053 0.096
O 0.366 0.093 0.205
O 0.093 0.366 0.705
O 0.604 0.703 0.413
O 0.064 0.947 0.904
O 0.634 0.907 0.795
O 0.297 0.396 0.087
O 0.947 0.064 0.404
O 0.703 0.604 0.913
O 0.396 0.297 0.587

The last line of VASP's OSZICAR on the fine mesh, in eV for the primitive cell
O2, 48 atoms: 1 F= -.49035703E+03 E0= -.49035703E+03  d E =-.306994E-27
O3, 24 atoms: 1 F= -.24516259E+03 E0= -.24516259E+03  d E =-.189399E-71
O4, 48 atoms: 1 F= -.49032038E+03 E0= -.49032038E+03  d E =-.116291E-43
O5, 48 atoms: 1 F= -.49028117E+03 E0= -.49028117E+03  d E =-.987325E-32
O7, 24 atoms: 1 F= -.24508487E+03 E0= -.24508487E+03  d E =-.158348E-49
F3-11, 48 atoms: 1 F= -.49003765E+03 E0= -.49003765E+03  d E =-.203750E-24
O9, 48 atoms: 1 F= -.48995921E+03 E0= -.48995921E+03  d E =-.498457E-34
O10, 48 atoms: 1 F= -.48978596E+03 E0= -.48978596E+03  d E =-.112764E-70
O11, 24 atoms: 1 F= -.24474652E+03 E0= -.24474652E+03  d E =-.377951E-21
O12, 48 atoms: 1 F= -.48947831E+03 E0= -.48947831E+03  d E =-.510189E-13
O13, 24 atoms: 1 F= -.24457282E+03 E0= -.24457282E+03  d E =-.375489E-31
O14, 24 atoms: 1 F= -.24447760E+03 E0= -.24447760E+03  d E =-.533838E-19
O15, 24 atoms: 1 F= -.24446848E+03 E0= -.24446848E+03  d E =-.178194E-72

Orderings in DFT, in meV per atom from the lowest. Those without an earlier name are named O with their rank
| Ordering | Atoms | Space group | Volume (Å³/atom) | Gap in r²SCAN+rVV10 (eV) | DFT | Predicted with it left out |
| --- | --- | --- | --- | --- | --- | --- |
| F3-1 | 24 | C2/c | 17.16 | 3.835 | 0.00 | −0.82 |
| O2 | 48 | P1 | 17.25 | 3.560 | 4.62 | 4.51 |
| O3 | 24 | C2 | 17.26 | 3.425 | 5.28 | 4.74 |
| O4 | 48 | P1 | 17.16 | 3.567 | 5.38 | 5.85 |
| O5 | 48 | C2 | 17.16 | 3.689 | 6.20 | 7.19 |
| F3-6 | 48 | P2 | 17.19 | 3.495 | 6.51 | 7.26 |
| O7 | 24 | C2 | 17.19 | 3.555 | 8.52 | 11.53 |
| F3-11 | 48 | P2 | 17.22 | 3.584 | 11.27 | 11.38 |
| O9 | 48 | P1 | 17.26 | 3.250 | 12.91 | 12.33 |
| O10 | 48 | P1 | 17.31 | 3.130 | 16.52 | 16.20 |
| O11 | 24 | P1 | 17.45 | 3.153 | 22.62 | 20.01 |
| O12 | 48 | P1 | 17.24 | 3.292 | 22.93 | 22.92 |
| O13 | 24 | P1 | 17.40 | 2.727 | 29.86 | 28.19 |
| O14 | 24 | P-1 | 18.71 | 3.021 | 33.82 | 41.88 |
| O15 | 24 | P1 | 17.49 | 3.312 | 34.20 | 31.25 |

## The lowest new orderings as DFT relaxed them

O3: a 5.184, b 5.183, c 15.888, α 80.1, β 80.2, γ 86.9
Ag 0.879 0.122 0.750
K 0.106 0.896 0.250
Se 0.291 0.067 0.887
Se 0.063 0.269 0.411
Se 0.934 0.710 0.613
Se 0.732 0.938 0.089
K 0.607 0.394 0.250
Ag 0.380 0.621 0.750
K 0.800 0.552 0.900
K 0.533 0.774 0.438
K 0.449 0.201 0.600
K 0.227 0.469 0.062
O 0.076 0.381 0.302
O 0.960 0.038 0.611
O 0.059 0.970 0.084
O 0.620 0.926 0.199
O 0.930 0.597 0.722
O 0.382 0.293 0.423
O 0.964 0.042 0.890
O 0.405 0.071 0.779
O 0.708 0.620 0.077
O 0.032 0.942 0.416
O 0.319 0.390 0.894
O 0.611 0.682 0.606
Energy 5.28 meV per atom.

O7: a 5.238, b 5.238, c 15.482, α 80.2, β 80.2, γ 87.6
K 0.864 0.137 0.750
Ag 0.137 0.864 0.250
Se 0.276 0.079 0.896
Se 0.081 0.271 0.396
Se 0.923 0.726 0.604
Se 0.730 0.921 0.105
K 0.642 0.359 0.250
Ag 0.371 0.630 0.750
K 0.799 0.564 0.910
K 0.549 0.778 0.414
K 0.438 0.202 0.590
K 0.223 0.452 0.086
O 0.120 0.390 0.284
O 0.946 0.051 0.588
O 0.052 0.957 0.107
O 0.611 0.881 0.217
O 0.926 0.641 0.716
O 0.387 0.285 0.418
O 0.951 0.055 0.912
O 0.360 0.076 0.784
O 0.717 0.614 0.082
O 0.044 0.949 0.393
O 0.321 0.401 0.899
O 0.600 0.680 0.602
Energy 8.52 meV per atom.

O11: a 5.190, b 5.169, c 15.986, α 80.9, β 81.4, γ 87.9
K 0.903 0.102 0.746
Ag 0.117 0.896 0.252
Se 0.276 0.063 0.909
Se 0.073 0.281 0.402
Se 0.926 0.713 0.591
Se 0.715 0.934 0.108
K 0.626 0.383 0.254
K 0.392 0.597 0.745
K 0.785 0.538 0.927
K 0.545 0.789 0.409
Ag 0.537 0.223 0.551
K 0.211 0.467 0.088
O 0.100 0.417 0.297
O 0.927 0.046 0.584
O 0.038 0.970 0.114
O 0.592 0.910 0.215
O 0.916 0.616 0.698
O 0.392 0.291 0.420
O 0.950 0.033 0.912
O 0.391 0.062 0.803
O 0.701 0.619 0.091
O 0.039 0.960 0.393
O 0.302 0.386 0.919
O 0.611 0.667 0.576
Energy 22.62 meV per atom.

O13: a 5.194, b 5.121, c 16.079, α 80.7, β 81.8, γ 87.6
K 0.897 0.088 0.748
Ag 0.109 0.885 0.256
Se 0.286 0.057 0.903
Se 0.081 0.291 0.396
Se 0.935 0.727 0.583
Se 0.722 0.935 0.105
K 0.625 0.393 0.256
K 0.395 0.599 0.744
K 0.790 0.518 0.935
Ag 0.486 0.787 0.430
K 0.460 0.217 0.574
K 0.216 0.453 0.096
O 0.104 0.400 0.289
O 0.967 0.054 0.584
O 0.043 0.962 0.115
O 0.584 0.928 0.208
O 0.921 0.601 0.689
O 0.392 0.324 0.416
O 0.962 0.019 0.908
O 0.388 0.068 0.795
O 0.705 0.613 0.091
O 0.077 0.955 0.396
O 0.309 0.381 0.914
O 0.612 0.709 0.569
Energy 29.86 meV per atom.

O14: a 5.182, b 5.287, c 16.718, α 82.5, β 81.5, γ 88.8
K 0.902 0.123 0.752
K 0.103 0.874 0.248
Se 0.299 0.099 0.901
Se 0.064 0.263 0.401
Se 0.941 0.734 0.599
Se 0.707 0.898 0.100
K 0.596 0.372 0.248
K 0.409 0.625 0.753
Ag 0.778 0.396 0.983
K 0.524 0.778 0.431
K 0.481 0.219 0.570
Ag 0.227 0.600 0.017
O 0.067 0.368 0.299
O 0.976 0.054 0.596
O 0.038 0.876 0.093
O 0.618 0.897 0.202
O 0.938 0.629 0.701
O 0.386 0.293 0.412
O 0.968 0.121 0.908
O 0.387 0.100 0.799
O 0.621 0.593 0.087
O 0.029 0.943 0.404
O 0.385 0.404 0.913
O 0.619 0.705 0.589
Energy 33.82 meV per atom.

O15: a 5.200, b 5.141, c 16.116, α 80.4, β 81.1, γ 88.4
K 0.878 0.114 0.747
K 0.145 0.876 0.252
Se 0.254 0.066 0.907
Se 0.090 0.270 0.399
Se 0.918 0.729 0.592
Se 0.725 0.927 0.114
Ag 0.640 0.373 0.256
K 0.373 0.610 0.744
K 0.768 0.534 0.934
K 0.572 0.796 0.407
Ag 0.542 0.242 0.542
K 0.207 0.458 0.086
O 0.094 0.368 0.291
O 0.918 0.065 0.585
O 0.050 0.960 0.098
O 0.650 0.920 0.223
O 0.895 0.632 0.699
O 0.419 0.309 0.404
O 0.927 0.035 0.912
O 0.364 0.076 0.801
O 0.682 0.598 0.111
O 0.063 0.941 0.409
O 0.284 0.388 0.919
O 0.606 0.680 0.574
Energy 34.20 meV per atom.

## Every temperature

Canonical Monte Carlo (mchammer), cooling 16 boxes of 12×12×2 cells with 2304 shared sites, for about 51 kept sweeps at each temperature. Energies are from the lowest ordering in DFT, and ± is the standard error over the boxes. Vibrations are left out. The random limit has 28.26 meV per atom (± 1.75 over refits, a bar on its height over the lowest ordering's fitted energy), and an entropy of 0.1874 k per atom, from which the rest is integrated. Its error grows on cooling, and can take it below zero
| T (K) | Energy (meV/atom) | Heat capacity (k per shared site) | Entropy (k/atom) | Free energy (meV/atom) |
| --- | --- | --- | --- | --- |
| 40000 | 27.57 ± 0.03 | 0.001 ± 0.000 | 0.1873 | −618.19 |
| 16000 | 26.54 ± 0.03 | 0.004 ± 0.000 | 0.1868 | −231.04 |
| 9000 | 25.08 ± 0.03 | 0.013 ± 0.001 | 0.1854 | −118.67 |
| 6000 | 23.25 ± 0.03 | 0.031 ± 0.003 | 0.1824 | −71.06 |
| 4000 | 20.24 ± 0.03 | 0.087 ± 0.006 | 0.1751 | −40.13 |
| 3000 | 17.05 ± 0.04 | 0.156 ± 0.009 | 0.1643 | −25.43 |
| 2400 | 14.03 ± 0.03 | 0.226 ± 0.013 | 0.1512 | −17.24 |
| 2104 | 12.05 ± 0.02 | 0.231 ± 0.008 | 0.1410 | −13.50 |
| 2000 | 11.31 ± 0.02 | 0.254 ± 0.008 | 0.1368 | −12.26 |
| 1942 | 10.92 ± 0.02 | 0.256 ± 0.010 | 0.1345 | −11.58 |
| 1861 | 10.27 ± 0.01 | 0.274 ± 0.007 | 0.1305 | −10.66 |
| 1780 | 9.67 ± 0.02 | 0.275 ± 0.006 | 0.1267 | −9.76 |
| 1700 | 9.03 ± 0.01 | 0.266 ± 0.006 | 0.1224 | −8.90 |
| 1618 | 8.39 ± 0.01 | 0.268 ± 0.008 | 0.1179 | −8.05 |
| 1537 | 7.79 ± 0.01 | 0.270 ± 0.009 | 0.1135 | −7.24 |
| 1450 | 7.08 ± 0.01 | 0.267 ± 0.007 | 0.1080 | −6.41 |
| 1376 | 6.48 ± 0.01 | 0.265 ± 0.011 | 0.1030 | −5.74 |
| 1295 | 5.84 ± 0.02 | 0.258 ± 0.011 | 0.0975 | −5.04 |
| 1200 | 5.13 ± 0.01 | 0.268 ± 0.015 | 0.0909 | −4.27 |
| 1050 | 4.06 ± 0.02 | 0.262 ± 0.016 | 0.0798 | −3.16 |
| 900 | 2.95 ± 0.02 | 0.234 ± 0.023 | 0.0665 | −2.21 |
| 780 | 2.06 ± 0.03 | 0.258 ± 0.030 | 0.0541 | −1.58 |
| 680 | 1.36 ± 0.03 | 0.158 ± 0.010 | 0.0430 | −1.16 |
| 600 | 0.81 ± 0.02 | 0.143 ± 0.013 | 0.0329 | −0.89 |
| 520 | 0.39 ± 0.03 | 0.131 ± 0.031 | 0.0242 | −0.70 |
| 450 | 0.03 ± 0.02 | 0.077 ± 0.017 | 0.0155 | −0.57 |
| 390 | −0.18 ± 0.01 | 0.038 ± 0.006 | 0.0099 | −0.51 |
| 340 | −0.31 ± 0.01 | 0.020 ± 0.004 | 0.0055 | −0.47 |
| 300 | −0.37 ± 0.01 | 0.012 ± 0.005 | 0.0035 | −0.46 |
| 260 | −0.40 ± 0.01 | 0.008 ± 0.002 | 0.0020 | −0.45 |
| 225 | −0.43 ± 0.01 | 0.003 ± 0.002 | 0.0009 | −0.44 |
| 195 | −0.43 ± 0.01 | 0.002 ± 0.001 | 0.0004 | −0.44 |
| 170 | −0.44 ± 0.01 | 0.003 ± 0.003 | −0.0002 | −0.44 |
| 145 | −0.45 ± 0.01 | 0.004 ± 0.004 | −0.0006 | −0.44 |
| 125 | −0.45 ± 0.01 | 0.006 ± 0.006 | −0.0008 | −0.44 |
| 105 | −0.46 ± 0.01 | 0.013 ± 0.009 | −0.0014 | −0.45 |
| 90 | −0.46 ± 0.01 | 0.000 ± 0.000 | −0.0016 | −0.45 |
| 75 | −0.46 ± 0.01 | 0.000 ± 0.000 | −0.0016 | −0.45 |
| 62 | −0.46 ± 0.01 | 0.010 ± 0.010 | −0.0017 | −0.45 |
| 50 | −0.46 ± 0.00 | 0.000 ± 0.000 | −0.0022 | −0.45 |
| 40 | −0.47 ± 0.00 | 0.000 ± 0.000 | −0.0030 | −0.46 |

Order of K/Ag in those boxes. α is the Warren–Cowley parameter of a shell, with its number of neighbours: negative where unlike neighbours are commoner than by chance. The strongest wave's share of the occupations' variance, and the correlation beyond a quarter of the box along each axis (a root mean square), are near 0 without long-range order. Both leave out the order that comes from each element's preference for kinds of site, which the next table has, so they are also 0 in a crystal that is fully ordered in that way
| T (K) | α at 3.58 Å (3) | α at 3.83 Å (4) | α at 5.15 Å (5) | α at 6.35 Å (14) | α at 6.75 Å (2) | Strongest wave | Far along a | Far along b | Far along c |
| --- | --- | --- | --- | --- | --- | --- | --- | --- | --- |
| 40000 | −0.010 | −0.007 | 0.005 | 0.000 | 0.025 | 0.015 | 0.02 | 0.02 | 0.02 |
| 16000 | −0.011 | −0.011 | 0.010 | −0.001 | 0.061 | 0.015 | 0.02 | 0.02 | 0.02 |
| 9000 | −0.022 | −0.022 | 0.022 | −0.004 | 0.116 | 0.015 | 0.02 | 0.02 | 0.02 |
| 6000 | −0.028 | −0.043 | 0.045 | −0.017 | 0.194 | 0.015 | 0.02 | 0.02 | 0.02 |
| 4000 | −0.040 | −0.080 | 0.091 | −0.045 | 0.322 | 0.015 | 0.02 | 0.02 | 0.02 |
| 3000 | −0.044 | −0.128 | 0.152 | −0.087 | 0.467 | 0.014 | 0.02 | 0.02 | 0.02 |
| 2400 | −0.043 | −0.178 | 0.225 | −0.138 | 0.606 | 0.014 | 0.02 | 0.02 | 0.02 |
| 2104 | −0.046 | −0.213 | 0.283 | −0.179 | 0.696 | 0.013 | 0.02 | 0.02 | 0.02 |
| 2000 | −0.050 | −0.225 | 0.305 | −0.195 | 0.727 | 0.013 | 0.02 | 0.02 | 0.02 |
| 1942 | −0.051 | −0.232 | 0.316 | −0.202 | 0.744 | 0.013 | 0.02 | 0.02 | 0.02 |
| 1861 | −0.055 | −0.243 | 0.338 | −0.218 | 0.772 | 0.013 | 0.02 | 0.02 | 0.02 |
| 1780 | −0.059 | −0.253 | 0.358 | −0.232 | 0.798 | 0.012 | 0.02 | 0.02 | 0.02 |
| 1700 | −0.067 | −0.263 | 0.380 | −0.247 | 0.824 | 0.012 | 0.02 | 0.02 | 0.02 |
| 1618 | −0.076 | −0.274 | 0.405 | −0.263 | 0.849 | 0.012 | 0.02 | 0.02 | 0.02 |
| 1537 | −0.086 | −0.283 | 0.429 | −0.279 | 0.873 | 0.012 | 0.02 | 0.02 | 0.02 |
| 1450 | −0.100 | −0.293 | 0.458 | −0.296 | 0.898 | 0.011 | 0.02 | 0.02 | 0.02 |
| 1376 | −0.120 | −0.301 | 0.485 | −0.312 | 0.917 | 0.011 | 0.02 | 0.02 | 0.02 |
| 1295 | −0.141 | −0.308 | 0.515 | −0.330 | 0.937 | 0.010 | 0.02 | 0.01 | 0.02 |
| 1200 | −0.176 | −0.316 | 0.555 | −0.351 | 0.956 | 0.010 | 0.01 | 0.01 | 0.02 |
| 1050 | −0.240 | −0.325 | 0.616 | −0.382 | 0.978 | 0.009 | 0.01 | 0.01 | 0.01 |
| 900 | −0.341 | −0.330 | 0.693 | −0.416 | 0.991 | 0.007 | 0.01 | 0.01 | 0.01 |
| 780 | −0.437 | −0.332 | 0.763 | −0.445 | 0.997 | 0.005 | 0.01 | 0.01 | 0.01 |
| 680 | −0.527 | −0.333 | 0.826 | −0.467 | 0.999 | 0.004 | 0.01 | 0.01 | 0.01 |
| 600 | −0.601 | −0.333 | 0.876 | −0.485 | 1.000 | 0.003 | 0.00 | 0.00 | 0.00 |
| 520 | −0.660 | −0.333 | 0.916 | −0.498 | 1.000 | 0.002 | 0.00 | 0.00 | 0.00 |
| 450 | −0.709 | −0.333 | 0.951 | −0.509 | 1.000 | 0.001 | 0.00 | 0.00 | 0.00 |
| 390 | −0.737 | −0.333 | 0.970 | −0.515 | 1.000 | 0.001 | 0.00 | 0.00 | 0.00 |
| 340 | −0.757 | −0.333 | 0.984 | −0.519 | 1.000 | 0.000 | 0.00 | 0.00 | 0.00 |
| 300 | −0.764 | −0.333 | 0.990 | −0.521 | 1.000 | 0.000 | 0.00 | 0.00 | 0.00 |
| 260 | −0.769 | −0.333 | 0.993 | −0.522 | 1.000 | 0.000 | 0.00 | 0.00 | 0.00 |
| 225 | −0.772 | −0.333 | 0.996 | −0.523 | 1.000 | 0.000 | 0.00 | 0.00 | 0.00 |
| 195 | −0.773 | −0.333 | 0.996 | −0.523 | 1.000 | 0.000 | 0.00 | 0.00 | 0.00 |
| 170 | −0.774 | −0.333 | 0.997 | −0.523 | 1.000 | 0.000 | 0.00 | 0.00 | 0.00 |
| 145 | −0.775 | −0.333 | 0.998 | −0.523 | 1.000 | 0.000 | 0.00 | 0.00 | 0.00 |
| 125 | −0.775 | −0.333 | 0.998 | −0.523 | 1.000 | 0.000 | 0.00 | 0.00 | 0.00 |
| 105 | −0.776 | −0.333 | 0.999 | −0.523 | 1.000 | 0.000 | 0.00 | 0.00 | 0.00 |
| 90 | −0.776 | −0.333 | 0.999 | −0.523 | 1.000 | 0.000 | 0.00 | 0.00 | 0.00 |
| 75 | −0.776 | −0.333 | 0.999 | −0.523 | 1.000 | 0.000 | 0.00 | 0.00 | 0.00 |
| 62 | −0.776 | −0.333 | 0.999 | −0.523 | 1.000 | 0.000 | 0.00 | 0.00 | 0.00 |
| 50 | −0.777 | −0.333 | 0.999 | −0.524 | 1.000 | 0.000 | 0.00 | 0.00 | 0.00 |
| 40 | −0.777 | −0.333 | 0.999 | −0.524 | 1.000 | 0.000 | 0.00 | 0.00 | 0.00 |

The three sizes side by side, as 4×4×2 / 6×6×2 / 12×12×2 cells, with about 2667 / 432 / 51 kept sweeps at each temperature. A larger box whose energy stays above a smaller one's may have fallen out of equilibrium, and its entropy is then too high
| T (K) | Energy (meV/atom) | Heat capacity (k per shared site) | Strongest wave of K/Ag |
| --- | --- | --- | --- |
| 40000 | 27.56 / 27.56 / 27.57 | 0.00 / 0.00 / 0.00 | 0.10 / 0.05 / 0.02 |
| 16000 | 26.54 / 26.54 / 26.54 | 0.00 / 0.00 / 0.00 | 0.10 / 0.05 / 0.02 |
| 9000 | 25.08 / 25.06 / 25.08 | 0.01 / 0.01 / 0.01 | 0.10 / 0.05 / 0.01 |
| 6000 | 23.28 / 23.30 / 23.25 | 0.03 / 0.03 / 0.03 | 0.10 / 0.05 / 0.01 |
| 4000 | 20.22 / 20.26 / 20.24 | 0.08 / 0.08 / 0.09 | 0.10 / 0.05 / 0.01 |
| 3000 | 17.05 / 17.10 / 17.05 | 0.14 / 0.15 / 0.16 | 0.09 / 0.05 / 0.01 |
| 2400 | 14.02 / 14.01 / 14.03 | 0.21 / 0.21 / 0.23 | 0.09 / 0.05 / 0.01 |
| 2104 | 12.07 / 12.09 / 12.05 | 0.24 / 0.25 / 0.23 | 0.08 / 0.04 / 0.01 |
| 2000 | 11.36 / 11.34 / 11.31 | 0.25 / 0.26 / 0.25 | 0.08 / 0.04 / 0.01 |
| 1942 | 10.89 / 10.93 / 10.92 | 0.26 / 0.25 / 0.26 | 0.08 / 0.04 / 0.01 |
| 1861 | 10.28 / 10.30 / 10.27 | 0.27 / 0.26 / 0.27 | 0.08 / 0.04 / 0.01 |
| 1780 | 9.70 / 9.67 / 9.67 | 0.27 / 0.27 / 0.27 | 0.08 / 0.04 / 0.01 |
| 1700 | 9.02 / 9.03 / 9.03 | 0.28 / 0.28 / 0.27 | 0.07 / 0.04 / 0.01 |
| 1618 | 8.35 / 8.40 / 8.39 | 0.28 / 0.28 / 0.27 | 0.07 / 0.04 / 0.01 |
| 1537 | 7.72 / 7.76 / 7.79 | 0.28 / 0.28 / 0.27 | 0.07 / 0.04 / 0.01 |
| 1450 | 7.10 / 7.05 / 7.08 | 0.27 / 0.27 / 0.27 | 0.07 / 0.04 / 0.01 |
| 1376 | 6.46 / 6.47 / 6.48 | 0.27 / 0.27 / 0.26 | 0.06 / 0.03 / 0.01 |
| 1295 | 5.83 / 5.85 / 5.84 | 0.27 / 0.27 / 0.26 | 0.06 / 0.03 / 0.01 |
| 1200 | 5.10 / 5.13 / 5.13 | 0.26 / 0.27 / 0.27 | 0.06 / 0.03 / 0.01 |
| 1050 | 3.99 / 4.02 / 4.06 | 0.26 / 0.24 / 0.26 | 0.05 / 0.03 / 0.01 |
| 900 | 2.88 / 2.91 / 2.95 | 0.26 / 0.24 / 0.23 | 0.04 / 0.02 / 0.01 |
| 780 | 2.01 / 2.08 / 2.06 | 0.26 / 0.25 / 0.26 | 0.03 / 0.02 / 0.01 |
| 680 | 1.27 / 1.37 / 1.36 | 0.24 / 0.23 / 0.16 | 0.02 / 0.01 / 0.00 |
| 600 | 0.73 / 0.77 / 0.81 | 0.23 / 0.21 / 0.14 | 0.01 / 0.01 / 0.00 |
| 520 | 0.18 / 0.29 / 0.39 | 0.21 / 0.19 / 0.13 | 0.01 / 0.00 / 0.00 |
| 450 | −0.19 / −0.06 / 0.03 | 0.14 / 0.13 / 0.08 | 0.00 / 0.00 / 0.00 |
| 390 | −0.33 / −0.31 / −0.18 | 0.10 / 0.10 / 0.04 | 0.00 / 0.00 / 0.00 |
| 340 | −0.43 / −0.42 / −0.31 | 0.05 / 0.03 / 0.02 | 0.00 / 0.00 / 0.00 |
| 300 | −0.46 / −0.46 / −0.37 | 0.02 / 0.01 / 0.01 | 0.00 / 0.00 / 0.00 |
| 260 | −0.47 / −0.47 / −0.40 | 0.00 / 0.00 / 0.01 | 0.00 / 0.00 / 0.00 |
| 225 | −0.47 / −0.47 / −0.43 | 0.00 / 0.00 / 0.00 | 0.00 / 0.00 / 0.00 |
| 195 | −0.47 / −0.47 / −0.43 | 0.00 / 0.00 / 0.00 | 0.00 / 0.00 / 0.00 |
| 170 | −0.47 / −0.47 / −0.44 | 0.00 / 0.00 / 0.00 | 0.00 / 0.00 / 0.00 |
| 145 | −0.47 / −0.47 / −0.45 | 0.00 / 0.00 / 0.00 | 0.00 / 0.00 / 0.00 |
| 125 | −0.47 / −0.47 / −0.45 | 0.00 / 0.00 / 0.01 | 0.00 / 0.00 / 0.00 |
| 105 | −0.47 / −0.47 / −0.46 | 0.00 / 0.00 / 0.01 | 0.00 / 0.00 / 0.00 |
| 90 | −0.47 / −0.47 / −0.46 | 0.00 / 0.00 / 0.00 | 0.00 / 0.00 / 0.00 |
| 75 | −0.47 / −0.47 / −0.46 | 0.00 / 0.00 / 0.00 | 0.00 / 0.00 / 0.00 |
| 62 | −0.47 / −0.47 / −0.46 | 0.00 / 0.00 / 0.01 | 0.00 / 0.00 / 0.00 |
| 50 | −0.47 / −0.47 / −0.46 | 0.00 / 0.00 / 0.00 | 0.00 / 0.00 / 0.00 |
| 40 | −0.47 / −0.47 / −0.47 | 0.00 / 0.00 / 0.00 | 0.00 / 0.00 / 0.00 |
